# Charges and bonding: Mn5Co3F26, polymorph S55

The nominal charges in Mn5Co3F26 are Mn +4, Co +2 and F -1.

Charges and bonding of Mn5Co3F26 in polymorph S55
Structure: S55 (P1), 34 atoms
Spins: parallel, as relaxed; U − J: Mn 2.7 eV, Co 3.3 eV, as calculated in VASP for this composition (for Mn chosen within the range tried to match half of HSE06's gap; for Co chosen within the range tried to match HSE06's moment)
No gap as relaxed, with no U and the relaxation's own spin order: S55 (P1)
Method: Bader basins of the density in r²SCAN+U with rVV10, by critic2

Bader charges (e) and basin volumes (Å³), as each element's mean (± is the change with lighter settings, and at least 0.01)
Mn: +2.21 ± 0.01, nominal charge +4, volume 6.6, sites from +2.10 to +2.29
Co: +1.91 ± 0.01, nominal charge +2, volume 7.8, sites from +1.81 to +1.98
F: -0.64 ± 0.01, nominal charge -1, volume 13.1, sites from -0.71 to -0.51
Nominal charges are assumed with the formula, for every polymorph alike, and need not be this structure's oxidation states

Hirshfeld charges (e), as each element's mean
Mn +0.55, Co +0.55, F -0.17

Least density on the line between neighbours (e/Å³), as a mean, with their mean distance and the ELF there
Mn–F: 0.76 at 1.85 Å, ELF 0.15
Co–F: 0.54 at 1.96 Å, ELF 0.12

Range of the smooth density's electrostatic energy at the nuclei, among each element's sites (eV; not core levels: no exchange, correlation or one-centre terms)
Mn 2.54, Co 2.66, F 1.95

Moments of 0.1 μB or more, in spheres (radii F 0.78 Å, Mn 0.78 Å, Co 0.78 Å; the spin outside is missed, so projected moments can be larger)
Mn +2.47, +2.43, +3.15, +3.19, +2.47; Co +2.75, +3.03, +2.90; F +0.14, +0.32

Wall time and hardware
r²SCAN+rVV10+U, self-consistent (for the charges), in VASP at 600 eV, 34 atoms of S55 (P1), 50 k-points, 210 bands: 5518 s on 60 CPU cores (Intel(R) Xeon(R) Processor)
r²SCAN+rVV10+U, ELF of converged orbitals (for the charges), in VASP at 600 eV, 34 atoms of S55 (P1), 50 k-points, 210 bands: 31 s on 60 CPU cores (Intel(R) Xeon(R) Processor)
r²SCAN+U, self-consistent (for the charges' error bars), in VASP at 500 eV, 34 atoms of S55 (P1), 4 k-points, 210 bands: 314 s on 60 CPU cores (AMD EPYC)
HSE06, self-consistent from converged r²SCAN+U orbitals (for the charges' error bars; the 2 passes that it took to settle the electrons), in VASP at 500 eV, 34 atoms of S55 (P1), 4 k-points, 180 bands: 5742 s on 60 CPU cores (AMD EPYC)
Bader basins in critic2, 34 atoms of S55 (P1), grid 90×90×270: 5.3 s with 16 CPU threads (Intel(R) Xeon(R) Processor)
Hirshfeld charges in critic2, 34 atoms of S55 (P1), grid 90×90×270: 8.7 s with 16 CPU threads (Intel(R) Xeon(R) Processor)
